# Searches of neighbouring compositions: NaLi6Cr8CuO28

DFT here is VASP in r²SCAN+rVV10. “The potential” is a learned interatomic potential.

NaLi2Cr4CuO14, as DFT relaxed it:
P-1; a 5.594, b 10.233, c 10.754, α 66.2, β 82.6, γ 76.2
Na 2i 0.300 0.028 0.874
Li 2i 0.383 0.530 0.114
Li 2i 0.643 0.986 0.618
Cr 2i 0.775 0.210 0.771
Cr 2i 0.192 0.294 0.514
Cr 2i 0.208 0.799 0.700
Cr 2i 0.807 0.723 0.949
Cu 2i 0.644 0.488 0.369
O 2i 0.631 0.117 0.726
O 2i 0.984 0.402 0.405
O 2i 0.352 0.893 0.743
O 2i 0.039 0.633 0.041
O 2i 0.828 0.127 0.460
O 2i 0.389 0.391 0.518
O 2i 0.620 0.618 0.964
O 2i 0.908 0.803 0.776
O 2i 0.054 0.231 0.679
O 2i 0.662 0.853 0.994
O 2i 0.363 0.631 0.742
O 2i 0.330 0.154 0.482
O 2i 0.599 0.368 0.758
O 2i 0.855 0.120 0.924
Na has 7 O at 2.27–2.54 Å; Li has 5 or 6 O at 2.00–2.31 Å; Cr has 4 O at 1.59–1.78 Å; Cu has 5 O at 1.92–2.10 Å.

The relaxation of NaLi2Cr4CuO14 on the coarser k-mesh, printed by the script:
step   energy/eV  volume/Å³  force/(eV/Å)  pressure/GPa  cycles
   1  -419.37204    556.377        0.9904        -2.955      41
   2   -419.3862    545.317        1.1043        -2.116      16
   3  -419.40111    539.507        1.5086         1.388      14
   4  -419.59937    546.203         0.217          0.32      14
   5  -419.60511    547.305        0.0991        -0.335      14
   6  -419.61332    546.656        0.0301         -0.03      14

VASP's OSZICAR for NaLi2Cr4CuO14, on the final 4×3×3 k-mesh:
       N       E                     dE             d eps       ncg     rms          rms(c)
DAV:   1     0.899174183785E+04    0.89917E+04   -0.15150E+05 17752   0.216E+03
DAV:   2     0.169680531020E+04   -0.72949E+04   -0.69667E+04 22352   0.115E+03
DAV:   3    -0.162048991790E+03   -0.18589E+04   -0.17118E+04 30440   0.655E+02
DAV:   4    -0.607054183384E+03   -0.44501E+03   -0.41507E+03 32640   0.432E+02
DAV:   5    -0.675724236179E+03   -0.68670E+02   -0.66959E+02 32208   0.200E+02
DAV:   6    -0.685254145459E+03   -0.95299E+01   -0.93295E+01 32168   0.531E+01    0.112E+02
DAV:   7    -0.424570876224E+03    0.26068E+03   -0.20908E+02 29936   0.176E+02    0.743E+01
DAV:   8    -0.436915965072E+03   -0.12345E+02   -0.20747E+02 32472   0.874E+01    0.119E+02
DAV:   9    -0.437332957423E+03   -0.41699E+00   -0.41856E+01 30928   0.424E+01    0.852E+01
DAV:  10    -0.427610169472E+03    0.97228E+01   -0.93388E+00 28720   0.294E+01    0.485E+01
DAV:  11    -0.422759456649E+03    0.48507E+01   -0.24854E+01 30960   0.728E+01    0.267E+01
DAV:  12    -0.420962653045E+03    0.17968E+01   -0.13087E+01 30784   0.525E+01    0.265E+01
DAV:  13    -0.420079664257E+03    0.88299E+00   -0.72466E+00 28968   0.201E+01    0.164E+01
DAV:  14    -0.419909402616E+03    0.17026E+00   -0.15521E+00 30512   0.202E+01    0.140E+01
DAV:  15    -0.419686677645E+03    0.22272E+00   -0.10321E+00 28904   0.110E+01    0.860E+00
DAV:  16    -0.419656555217E+03    0.30122E-01   -0.29618E-01 32416   0.419E+00    0.449E+00
DAV:  17    -0.419626128195E+03    0.30427E-01   -0.44551E-02 30328   0.273E+00    0.312E+00
DAV:  18    -0.419613458833E+03    0.12669E-01   -0.32327E-02 31888   0.133E+00    0.212E+00
DAV:  19    -0.419612998323E+03    0.46051E-03   -0.20174E-02 27552   0.975E-01    0.111E+00
DAV:  20    -0.419610167876E+03    0.28304E-02   -0.10035E-02 31480   0.138E+00    0.846E-01
DAV:  21    -0.419609763265E+03    0.40461E-03   -0.62794E-03 31408   0.577E-01    0.379E-01
DAV:  22    -0.419609228417E+03    0.53485E-03   -0.19116E-03 31176   0.402E-01    0.891E-02
DAV:  23    -0.419609268574E+03   -0.40157E-04   -0.73252E-04 28560   0.201E-01    0.112E-01
DAV:  24    -0.419609276276E+03   -0.77018E-05   -0.16402E-04 21008   0.158E-01    0.583E-02
DAV:  25    -0.419609277254E+03   -0.97841E-06   -0.90814E-05 15280   0.112E-01
   1 F= -.41960928E+03 E0= -.41960928E+03  d E =-.327304E-28  mag=     0.0034

NaLi2Cr3CuO11, as DFT relaxed it:
P1; a 5.207, b 5.209, c 9.866, α 87.5, β 87.8, γ 62.1
Na 0.553 0.982 0.496
Li 0.218 0.647 0.707
Li 0.860 0.329 0.287
Cr 0.885 0.296 0.691
Cr 0.132 0.012 0.997
Cr 0.215 0.687 0.308
Cu 0.523 0.420 0.999
O 0.842 0.181 0.111
O 0.486 0.406 0.374
O 0.857 0.282 0.866
O 0.308 0.701 0.140
O 0.371 0.122 0.992
O 0.174 0.984 0.374
O 0.899 0.002 0.634
O 0.181 0.313 0.650
O 0.219 0.716 0.896
O 0.917 0.661 0.327
O 0.600 0.582 0.638
Na has 6 O at 2.34–2.49 Å; Li has 4 O at 1.92–1.97 Å; Cr has 4 or 5 O at 1.60–1.99 Å, not counting any longer bonds; Cu has 5 O at 1.90–2.05 Å.

The relaxation of NaLi2Cr3CuO11 on the coarser k-mesh, printed by the script:
step   energy/eV  volume/Å³  force/(eV/Å)  pressure/GPa  cycles
   1  -168.60723    242.439        0.3882        -2.079      26
   2  -168.63173    237.622        0.3787        -1.355      14
   3  -168.65156    234.312        0.2807         0.477      14
   4  -168.66537     236.61        0.1279         0.089      14
   5  -168.66896    236.227        0.0635         0.061      12
   6   -168.6696     236.25        0.0237        -0.036      13
   7  -168.66983    236.198         0.014        -0.024      14

VASP's OSZICAR for NaLi2Cr3CuO11, on the final 5×5×3 k-mesh:
       N       E                     dE             d eps       ncg     rms          rms(c)
DAV:   1     0.321564174661E+04    0.32156E+04   -0.63254E+04 14960   0.207E+03
DAV:   2     0.498464848115E+03   -0.27172E+04   -0.25956E+04 19114   0.107E+03
DAV:   3    -0.156825436116E+03   -0.65529E+03   -0.60866E+03 24840   0.524E+02
DAV:   4    -0.262171408314E+03   -0.10535E+03   -0.10158E+03 27264   0.271E+02
DAV:   5    -0.271411656680E+03   -0.92402E+01   -0.90019E+01 25784   0.735E+01
DAV:   6    -0.272352923178E+03   -0.94127E+00   -0.92080E+00 26808   0.279E+01    0.694E+01
DAV:   7    -0.171381436837E+03    0.10097E+03   -0.91251E+01 24736   0.160E+02    0.465E+01
DAV:   8    -0.175884331729E+03   -0.45029E+01   -0.18217E+02 26752   0.877E+01    0.662E+01
DAV:   9    -0.174675344727E+03    0.12090E+01   -0.11502E+01 25264   0.393E+01    0.542E+01
DAV:  10    -0.170184400379E+03    0.44909E+01   -0.93575E+00 22200   0.484E+01    0.260E+01
DAV:  11    -0.169926013670E+03    0.25839E+00   -0.19393E+01 25576   0.665E+01    0.199E+01
DAV:  12    -0.168878811074E+03    0.10472E+01   -0.28336E+00 26096   0.291E+01    0.141E+01
DAV:  13    -0.168528947497E+03    0.34986E+00   -0.16878E+00 25970   0.297E+01    0.845E+00
DAV:  14    -0.168721631186E+03   -0.19268E+00   -0.97990E-01 26752   0.169E+01    0.431E+00
DAV:  15    -0.168655614373E+03    0.66017E-01   -0.18176E-01 25216   0.832E+00    0.234E+00
DAV:  16    -0.168663976719E+03   -0.83623E-02   -0.64762E-02 26272   0.373E+00    0.151E+00
DAV:  17    -0.168666637779E+03   -0.26611E-02   -0.31662E-02 26608   0.282E+00    0.737E-01
DAV:  18    -0.168669643158E+03   -0.30054E-02   -0.17751E-02 26528   0.158E+00    0.440E-01
DAV:  19    -0.168670125625E+03   -0.48247E-03   -0.54916E-03 26376   0.976E-01    0.252E-01
DAV:  20    -0.168670066152E+03    0.59474E-04   -0.14303E-03 24752   0.747E-01    0.118E-01
DAV:  21    -0.168670227281E+03   -0.16113E-03   -0.67012E-04 26816   0.337E-01    0.102E-01
DAV:  22    -0.168670188233E+03    0.39048E-04   -0.13277E-04 26416   0.240E-01    0.440E-02
DAV:  23    -0.168670195730E+03   -0.74972E-05   -0.56510E-05 20960   0.860E-02    0.249E-02
DAV:  24    -0.168670203466E+03   -0.77355E-05   -0.13101E-05 10888   0.529E-02    0.181E-02
DAV:  25    -0.168670207031E+03   -0.35657E-05   -0.41941E-06  9116   0.363E-02
   1 F= -.16867021E+03 E0= -.16867021E+03  d E =-.636331E-46  mag=    -0.0001

NaLi4Cr5CuO18, as DFT relaxed it:
P1; a 5.815, b 8.039, c 8.238, α 98.5, β 90.1, γ 90.5
Na 0.840 0.999 0.997
Li 0.343 0.152 0.580
Li 0.843 0.636 0.882
Li 0.343 0.854 0.421
Li 0.584 0.496 0.499
Cr 0.055 0.508 0.499
Cr 0.343 0.219 0.226
Cr 0.850 0.252 0.709
Cr 0.340 0.782 0.770
Cr 0.839 0.753 0.295
Cu 0.875 0.386 0.121
O 0.120 0.793 0.892
O 0.857 0.941 0.261
O 0.575 0.216 0.114
O 0.862 0.061 0.736
O 0.880 0.406 0.350
O 0.880 0.588 0.638
O 0.576 0.789 0.875
O 0.814 0.622 0.120
O 0.112 0.208 0.106
O 0.858 0.379 0.889
O 0.344 0.065 0.334
O 0.081 0.298 0.597
O 0.333 0.937 0.661
O 0.619 0.728 0.410
O 0.332 0.400 0.355
O 0.615 0.285 0.612
O 0.326 0.598 0.639
O 0.085 0.701 0.391
Na has 6 O at 2.28–2.43 Å; Li has 4 to 6 O at 1.90–2.18 Å; Cr has 4 or 5 O at 1.58–2.02 Å, not counting any longer bonds; Cu has 5 O at 1.87–2.20 Å.

The relaxation of NaLi4Cr5CuO18 on the coarser k-mesh, printed by the script:
step   energy/eV  volume/Å³  force/(eV/Å)  pressure/GPa  cycles
   1  -271.80791    388.312        0.4683        -2.154      33
   2  -271.81957    380.585        0.4923        -1.555      13
   3  -271.83787    375.065        0.1944         0.773      14
   4    -271.858    382.472        0.1863         0.252      14
   5  -271.86915    381.112        0.0452         -0.13      12
   6  -271.87026    381.178        0.0333        -0.136      13
   7  -271.81426    381.178        0.4133         -0.11       5
   8  -271.79449    373.605        0.4123         0.836      14
   9  -271.87026    381.178        0.0316         -0.15      29
  10  -271.85128    373.604        0.0859         0.745      12
  11  -271.87067    380.818        0.0293        -0.031      14

VASP's OSZICAR for NaLi4Cr5CuO18, on the final 4×3×3 k-mesh:
       N       E                     dE             d eps       ncg     rms          rms(c)
DAV:   1     0.501355034731E+04    0.50136E+04   -0.99954E+04 12285   0.190E+03
DAV:   2     0.693159042771E+03   -0.43204E+04   -0.40778E+04 15750   0.101E+03
DAV:   3    -0.307215915076E+03   -0.10004E+04   -0.91785E+03 20625   0.477E+02
DAV:   4    -0.436821499451E+03   -0.12961E+03   -0.12568E+03 22710   0.229E+02
DAV:   5    -0.444407026690E+03   -0.75855E+01   -0.74173E+01 21075   0.486E+01
DAV:   6    -0.444915514208E+03   -0.50849E+00   -0.50201E+00 21900   0.175E+01    0.897E+01
DAV:   7    -0.277510968885E+03    0.16740E+03   -0.11047E+02 20070   0.157E+02    0.639E+01
DAV:   8    -0.287384666592E+03   -0.98737E+01   -0.33482E+02 21045   0.901E+01    0.853E+01
DAV:   9    -0.284335521844E+03    0.30491E+01   -0.15632E+01 21465   0.346E+01    0.699E+01
DAV:  10    -0.275187802285E+03    0.91477E+01   -0.17160E+01 20385   0.591E+01    0.301E+01
DAV:  11    -0.275225423733E+03   -0.37621E-01   -0.10630E+01 21645   0.702E+01    0.238E+01
DAV:  12    -0.272013551517E+03    0.32119E+01   -0.28348E+00 20640   0.342E+01    0.171E+01
DAV:  13    -0.272320383217E+03   -0.30683E+00   -0.26885E+00 21630   0.122E+01    0.162E+01
DAV:  14    -0.272024751075E+03    0.29563E+00   -0.20827E+00 20040   0.215E+01    0.866E+00
DAV:  15    -0.271820504900E+03    0.20425E+00   -0.86999E-01 22515   0.157E+01    0.420E+00
DAV:  16    -0.271944712992E+03   -0.12421E+00   -0.35605E-01 22515   0.803E+00    0.334E+00
DAV:  17    -0.271872100132E+03    0.72613E-01   -0.72259E-02 22410   0.509E+00    0.154E+00
DAV:  18    -0.271865669006E+03    0.64311E-02   -0.51990E-02 21690   0.336E+00    0.790E-01
DAV:  19    -0.271870902743E+03   -0.52337E-02   -0.11926E-02 20940   0.111E+00    0.507E-01
DAV:  20    -0.271874379289E+03   -0.34765E-02   -0.73666E-03 19740   0.154E+00    0.459E-01
DAV:  21    -0.271873521739E+03    0.85755E-03   -0.31394E-03 22065   0.875E-01    0.196E-01
DAV:  22    -0.271873612023E+03   -0.90284E-04   -0.10104E-03 21255   0.428E-01    0.963E-02
DAV:  23    -0.271873725539E+03   -0.11352E-03   -0.42844E-04 20700   0.244E-01    0.700E-02
DAV:  24    -0.271873806813E+03   -0.81275E-04   -0.98550E-05 18930   0.112E-01    0.381E-02
DAV:  25    -0.271873847294E+03   -0.40480E-04   -0.54519E-05 15345   0.983E-02    0.226E-02
DAV:  26    -0.271873856916E+03   -0.96220E-05   -0.70193E-06  9765   0.571E-02    0.124E-02
DAV:  27    -0.271873867670E+03   -0.10754E-04   -0.15672E-05  9420   0.322E-02    0.764E-03
DAV:  28    -0.271873865732E+03    0.19376E-05   -0.56542E-06  8250   0.303E-02
   1 F= -.27187387E+03 E0= -.27187387E+03  d E =-.525204E-85  mag=    -0.0000

Cr2CuO4, as DFT relaxed it:
I41/amd (origin choice 1); a 6.001, b 6.001, c 7.819, α 90.0, β 90.0, γ 90.0
Cr 8d 0.500 0.250 0.125
Cu 4a 0.000 0.000 0.000
O 16h 0.286 0.000 0.125
Cr has 6 O at 1.97–1.98 Å; Cu has 4 O at 1.97 Å.

The relaxation of Cr2CuO4 on the coarser k-mesh, printed by the script:
step   energy/eV  volume/Å³  force/(eV/Å)  pressure/GPa  cycles
   1  -161.18952    141.749        0.0489         -1.98      20
   2  -161.19024     141.33        0.0714        -0.325      15
   3  -161.19752    140.189        0.0166         0.811      14
   4  -161.19973    140.781        0.0022        -0.125      15

VASP's OSZICAR for Cr2CuO4, on the final 7×7×8 k-mesh:
       N       E                     dE             d eps       ncg     rms          rms(c)
DAV:   1     0.344074404166E+04    0.34407E+04   -0.62565E+04 43376   0.257E+03
DAV:   2     0.501174009889E+03   -0.29396E+04   -0.28415E+04 50556   0.122E+03
DAV:   3    -0.121572552890E+03   -0.62275E+03   -0.57752E+03 71600   0.662E+02
DAV:   4    -0.221930291854E+03   -0.10036E+03   -0.92609E+02 74712   0.301E+02
DAV:   5    -0.236139460444E+03   -0.14209E+02   -0.13396E+02 75544   0.111E+02
DAV:   6    -0.238450225885E+03   -0.23108E+01   -0.21967E+01 74944   0.440E+01    0.464E+01
DAV:   7    -0.161589452083E+03    0.76861E+02   -0.80443E+01 68456   0.135E+02    0.246E+01
DAV:   8    -0.160266463564E+03    0.13230E+01   -0.29404E+01 71608   0.634E+01    0.225E+01
DAV:   9    -0.160997733873E+03   -0.73127E+00   -0.42156E+00 67636   0.364E+01    0.183E+01
DAV:  10    -0.161593846693E+03   -0.59611E+00   -0.35846E+00 73968   0.317E+01    0.986E+00
DAV:  11    -0.161219197418E+03    0.37465E+00   -0.73710E-01 66440   0.250E+01    0.375E+00
DAV:  12    -0.161203975402E+03    0.15222E-01   -0.31962E-01 75216   0.963E+00    0.151E+00
DAV:  13    -0.161206090269E+03   -0.21149E-02   -0.85213E-02 64016   0.494E+00    0.142E+00
DAV:  14    -0.161207337488E+03   -0.12472E-02   -0.16926E-02 74024   0.139E+00    0.134E+00
DAV:  15    -0.161211598569E+03   -0.42611E-02   -0.48065E-03 66584   0.135E+00    0.165E+00
DAV:  16    -0.161266463887E+03   -0.54865E-01   -0.15295E-01 66456   0.288E+00    0.328E+00
DAV:  17    -0.161219241262E+03    0.47223E-01   -0.91354E-02 69064   0.381E+00    0.166E+00
DAV:  18    -0.161248511997E+03   -0.29271E-01   -0.48866E-01 69488   0.551E+00    0.222E+00
DAV:  19    -0.161254471186E+03   -0.59592E-02   -0.29771E-02 74288   0.183E+00    0.227E+00
DAV:  20    -0.161273415809E+03   -0.18945E-01   -0.15833E-02 71496   0.103E+00    0.287E+00
DAV:  21    -0.161219587744E+03    0.53828E-01   -0.96322E-02 66640   0.305E+00    0.120E+00
DAV:  22    -0.161212151798E+03    0.74359E-02   -0.23133E-02 75192   0.121E+00    0.767E-01
DAV:  23    -0.161212541775E+03   -0.38998E-03   -0.11730E-03 66824   0.441E-01    0.735E-01
DAV:  24    -0.161211483767E+03    0.10580E-02   -0.56811E-04 69440   0.247E-01    0.636E-01
DAV:  25    -0.161210357811E+03    0.11260E-02   -0.93878E-04 71184   0.261E-01    0.489E-01
DAV:  26    -0.161209719456E+03    0.63835E-03   -0.53528E-04 66160   0.206E-01    0.374E-01
DAV:  27    -0.161209153952E+03    0.56550E-03   -0.75507E-04 71320   0.263E-01    0.227E-01
DAV:  28    -0.161208961859E+03    0.19209E-03   -0.36246E-04 64688   0.171E-01    0.139E-01
DAV:  29    -0.161208866934E+03    0.94924E-04   -0.23025E-04 68822   0.152E-01    0.542E-02
DAV:  30    -0.161208849680E+03    0.17254E-04   -0.10935E-04 61968   0.101E-01    0.901E-03
DAV:  31    -0.161208849633E+03    0.46874E-07   -0.41611E-06 28544   0.450E-02
   1 F= -.16120885E+03 E0= -.16120012E+03  d E =-.174597E-01  mag=    10.0000

The lowest states of the two searches for NaLi4Cr5CuO18, in the potential:
group  atoms  Å³/atom  meV/atom
P1        29    13.39       0.0
P1        58    13.56       5.7
P1        58    13.49       6.3
P1        29    12.78       8.6
P1        58    13.60       9.7
P-1       29    12.84       9.8
P1        58    12.39      62.2
P1        58    12.33      63.9
P1        58    12.60      66.5
P1        58    12.43      67.1
P1        58    12.59      67.7
P1        58    12.33      67.9

The lowest of them:
P1; a 5.825, b 8.094, c 8.323, α 98.2, β 90.1, γ 90.3
Na 0.840 0.998 0.997
Li 0.342 0.154 0.582
Li 0.840 0.633 0.882
Li 0.341 0.853 0.424
Li 0.582 0.494 0.496
Cr 0.056 0.507 0.498
Cr 0.340 0.218 0.229
Cr 0.851 0.254 0.711
Cr 0.340 0.781 0.767
Cr 0.840 0.752 0.293
Cu 0.881 0.390 0.122
O 0.118 0.790 0.887
O 0.857 0.940 0.260
O 0.571 0.211 0.118
O 0.864 0.064 0.738
O 0.878 0.408 0.351
O 0.881 0.589 0.636
O 0.577 0.788 0.873
O 0.815 0.624 0.118
O 0.108 0.206 0.110
O 0.860 0.381 0.889
O 0.340 0.065 0.339
O 0.082 0.299 0.599
O 0.335 0.938 0.660
O 0.619 0.727 0.407
O 0.331 0.400 0.354
O 0.616 0.286 0.614
O 0.330 0.599 0.636
O 0.087 0.701 0.389
Na has 6 O at 2.29–2.45 Å; Li has 4 to 6 O at 1.91–2.17 Å; Cr has 4 or 5 O at 1.59–2.03 Å, not counting any longer bonds; Cu has 4 O at 1.89–1.99 Å.

The lowest states of the two searches for NaLi2Cr4CuO14, in the potential:
group  atoms  Å³/atom  meV/atom
P-1       44    12.64       0.0
P1        44    12.72       1.7
P1        44    12.55       1.8
P1        44    12.68       1.8
P1        44    12.55       1.9
P1        22    12.54       2.0
P1        22    12.54       2.0
P1        44    12.69       2.2
P1        44    12.47       2.8
P1        22    12.54       2.9
P1        22    12.56       3.2
P1        44    12.73       3.2

The lowest of them:
P-1; a 5.661, b 10.245, c 10.796, α 66.2, β 82.7, γ 76.3
Na 2i 0.304 0.031 0.869
Li 2i 0.388 0.531 0.114
Li 2i 0.648 0.979 0.621
Cr 2i 0.780 0.210 0.772
Cr 2i 0.190 0.292 0.518
Cr 2i 0.205 0.799 0.698
Cr 2i 0.808 0.726 0.943
Cu 2i 0.648 0.495 0.367
O 2i 0.640 0.119 0.723
O 2i 0.981 0.398 0.408
O 2i 0.352 0.888 0.745
O 2i 0.045 0.637 0.032
O 2i 0.824 0.126 0.462
O 2i 0.382 0.392 0.523
O 2i 0.623 0.618 0.961
O 2i 0.901 0.809 0.768
O 2i 0.063 0.226 0.689
O 2i 0.666 0.855 0.991
O 2i 0.354 0.628 0.741
O 2i 0.331 0.148 0.489
O 2i 0.608 0.371 0.756
O 2i 0.845 0.120 0.928
Na has 7 O at 2.29–2.63 Å; Li has 5 or 6 O at 2.02–2.33 Å; Cr has 4 O at 1.60–1.81 Å; Cu has 5 O at 1.92–2.21 Å.

The lowest states of the two searches for NaLi2Cr3CuO11, in the potential:
group  atoms  Å³/atom  meV/atom
P1        18    13.47       0.0
P1        18    13.48       2.1
P1        36    13.55       3.7
P1        36    13.53       3.9
P1        18    13.49       5.7
P-1       36    13.33       6.2
P1        18    12.75       8.0
P1        18    13.07      11.1
P1        18    12.98      11.5
P1        18    12.43      12.0
P1        18    12.98      12.9
P1        36    12.89      13.3

The lowest of them:
P1; a 5.256, b 5.262, c 9.919, α 87.0, β 87.7, γ 62.3
Na 0.551 0.981 0.497
Li 0.213 0.647 0.712
Li 0.863 0.325 0.283
Cr 0.882 0.293 0.691
Cr 0.130 0.012 0.998
Cr 0.218 0.686 0.307
Cu 0.534 0.434 0.000
O 0.841 0.184 0.112
O 0.489 0.407 0.373
O 0.853 0.276 0.865
O 0.309 0.704 0.139
O 0.360 0.130 0.991
O 0.174 0.980 0.374
O 0.900 0.000 0.633
O 0.173 0.317 0.650
O 0.227 0.718 0.895
O 0.924 0.653 0.327
O 0.597 0.575 0.638
Na has 6 O at 2.37–2.56 Å; Li has 4 O at 1.88–1.99 Å; Cr has 4 or 5 O at 1.59–1.98 Å, not counting any longer bonds; Cu has 5 O at 1.89–2.19 Å.

The lowest states of the two searches for NaLi4Cr4CuO15, in the potential:
group  atoms  Å³/atom  meV/atom
P1        50    11.99       0.0
P1        50    12.00       0.1
P1        50    12.08       1.4
P1        50    11.97       1.4
P1        50    11.91       1.8
P1        50    11.99       3.6
P1        50    12.04      10.1
P1        50    11.91      10.7
P1        25    12.10      11.4
P1        25    11.87      11.5
P1        50    12.01      12.0
P1        50    12.01      12.1

The lowest of them:
P1; a 8.457, b 8.775, c 9.755, α 109.9, β 109.7, γ 101.3
Na 0.053 0.925 0.759
Na 0.571 0.460 0.793
Li 0.784 0.906 0.985
Li 0.048 0.916 0.263
Li 0.349 0.965 0.559
Li 0.307 0.704 0.752
Li 0.281 0.400 0.982
Li 0.588 0.454 0.278
Li 0.855 0.465 0.553
Li 0.775 0.195 0.713
Cr 0.519 0.129 0.912
Cr 0.035 0.582 0.352
Cr 0.162 0.210 0.195
Cr 0.616 0.744 0.616
Cr 0.011 0.617 0.916
Cr 0.478 0.155 0.341
Cr 0.600 0.782 0.179
Cr 0.106 0.230 0.619
Cu 0.319 0.686 0.268
Cu 0.819 0.184 0.267
O 0.773 0.909 0.782
O 0.485 0.606 0.193
O 0.445 0.264 0.011
O 0.141 0.554 0.043
O 0.149 0.759 0.340
O 0.116 0.427 0.294
O 0.122 0.206 0.022
O 0.811 0.848 0.293
O 0.824 0.515 0.238
O 0.496 0.818 0.493
O 0.484 0.633 0.665
O 0.185 0.096 0.525
O 0.349 0.952 0.763
O 0.132 0.727 0.858
O 0.066 0.636 0.539
O 0.274 0.399 0.777
O 0.974 0.087 0.200
O 0.913 0.732 0.003
O 0.656 0.074 0.038
O 0.663 0.278 0.334
O 0.521 0.939 0.236
O 0.570 0.729 0.992
O 0.390 0.333 0.345
O 0.249 0.031 0.194
O 0.985 0.298 0.495
O 0.979 0.134 0.683
O 0.716 0.628 0.529
O 0.853 0.445 0.751
O 0.623 0.220 0.829
O 0.526 0.155 0.514
Na has 5 or 6 O at 2.32–2.76 Å; Li has 4 to 6 O at 1.94–2.27 Å; Cr has 4 or 5 O at 1.59–2.00 Å, not counting any longer bonds; Cu has 4 O at 1.87–1.95 Å.

The lowest states of the two searches for NaLi3Cr5Cu2O18, in the potential:
group  atoms  Å³/atom  meV/atom
P1        58    13.34       0.0
P1        58    13.15       0.9
P1        58    13.21       3.9
P1        58    13.31       4.5
P1        58    12.67       5.3
P1        58    13.69       5.7
P1        58    13.09       5.9
P1        58    12.84       6.3
P1        58    12.98       6.9
P1        58    12.87       7.0
P1        58    12.54       7.3
P1        58    12.97       7.6

The lowest of them:
P1; a 7.928, b 9.907, c 10.105, α 81.2, β 80.5, γ 87.8
Na 0.889 0.859 0.178
Na 0.587 0.247 0.178
Li 0.279 0.008 0.462
Li 0.543 0.912 0.048
Li 0.513 0.465 0.414
Li 0.879 0.477 0.757
Li 0.015 0.352 0.069
Li 0.430 0.720 0.813
Cr 0.863 0.328 0.387
Cr 0.231 0.292 0.634
Cr 0.846 0.110 0.944
Cr 0.052 0.794 0.690
Cr 0.610 0.773 0.499
Cr 0.605 0.605 0.085
Cr 0.216 0.073 0.177
Cr 0.684 0.924 0.740
Cr 0.476 0.386 0.820
Cr 0.209 0.626 0.133
Cu 0.876 0.017 0.435
Cu 0.249 0.929 0.903
Cu 0.699 0.216 0.648
Cu 0.113 0.585 0.475
O 0.033 0.011 0.267
O 0.783 0.849 0.404
O 0.306 0.956 0.082
O 0.870 0.838 0.797
O 0.629 0.766 0.667
O 0.499 0.908 0.859
O 0.388 0.533 0.795
O 0.032 0.634 0.657
O 0.743 0.554 0.967
O 0.214 0.657 0.287
O 0.077 0.727 0.060
O 0.414 0.654 0.022
O 0.969 0.191 0.449
O 0.698 0.041 0.587
O 0.747 0.098 0.808
O 0.181 0.209 0.076
O 0.348 0.106 0.276
O 0.027 0.023 0.932
O 0.032 0.314 0.695
O 0.952 0.466 0.410
O 0.159 0.470 0.136
O 0.354 0.265 0.771
O 0.674 0.386 0.729
O 0.487 0.343 0.978
O 0.661 0.315 0.476
O 0.293 0.428 0.525
O 0.715 0.042 0.080
O 0.850 0.323 0.228
O 0.264 0.154 0.568
O 0.875 0.269 0.955
O 0.071 0.905 0.551
O 0.439 0.858 0.470
O 0.560 0.484 0.215
O 0.217 0.815 0.771
O 0.598 0.621 0.467
O 0.668 0.743 0.131
Na has 5 O at 2.25–2.50 Å; Li has 3 to 5 O at 1.88–2.10 Å; Cr has 4 or 5 O at 1.60–2.06 Å, not counting any longer bonds; Cu has 4 or 5 O at 1.93–2.25 Å.

The lowest states of the two searches for Na2Li3Cr5CuO18, in the potential:
group  atoms  Å³/atom  meV/atom
P1        29    13.08       0.0
P1        29    13.32       1.8
P1        29    13.55       2.0
P1        29    13.26       2.4
P1        58    13.23       2.7
P1        58    12.97       2.8
P1        58    13.56       3.2
P1        58    13.47       3.3
P1        58    13.56       3.9
P1        58    13.71       4.8
P1        58    13.48       5.4
P1        58    13.60       5.5

The lowest of them:
P1; a 6.359, b 7.286, c 8.195, α 91.7, β 91.4, γ 90.9
Na 0.925 0.649 0.429
Na 0.371 0.091 0.910
Li 0.920 0.223 0.396
Li 0.614 0.942 0.310
Li 0.795 0.889 0.858
Cr 0.887 0.337 0.803
Cr 0.124 0.891 0.172
Cr 0.397 0.275 0.518
Cr 0.439 0.705 0.645
Cr 0.676 0.499 0.102
Cu 0.164 0.396 0.137
O 0.044 0.907 0.981
O 0.872 0.394 0.205
O 0.599 0.785 0.510
O 0.945 0.975 0.300
O 0.162 0.675 0.213
O 0.349 0.003 0.192
O 0.199 0.746 0.601
O 0.106 0.311 0.912
O 0.293 0.121 0.627
O 0.784 0.528 0.907
O 0.739 0.153 0.818
O 0.932 0.388 0.615
O 0.225 0.335 0.378
O 0.505 0.798 0.824
O 0.641 0.699 0.182
O 0.606 0.196 0.433
O 0.469 0.464 0.650
O 0.464 0.367 0.085
Na has 7 O at 2.30–2.72 Å; Li has 3 or 5 O at 1.86–2.13 Å; Cr has 4 O at 1.60–1.77 Å; Cu has 5 O at 1.95–2.10 Å.
